# A shear to the peak of the stress for S3: Sr5Ge2Cl2

Its self-consistent runs, the preliminary ones and those for corrections included. Energies and band edges depend on the cutoff and k-points, and different programs and functionals share no zero. A gap that is reported also takes in k-points off these meshes
| Program | Functional | Cutoff (eV) | Cell | Å³/atom | k-points | Energy (eV) | Band edges on its mesh (eV) | Pressure (GPa) | Largest force (eV/Å) |
| --- | --- | --- | --- | --- | --- | --- | --- | --- | --- |
| Our DFT code | r2scan+rvv10 | 500 | Sr20Ge8Cl8 | 30.950 | 9 | −114198.85271 | 7.7792 8.1771 | −0.002 | 0.0013 |
| Our DFT code | r2scan+rvv10 | 500 | Sr20Ge8Cl8 | 30.950 | 17 | −114198.86017 | 7.7788 8.1770 | −0.001 | 0.0019 |
| Our DFT code | r2scan+rvv10 | 500 | Sr20Ge8Cl8 | 30.950 | 14 | −114198.85233 | 7.7779 8.1770 | 0.000 | 0.0016 |
| Our DFT code | r2scan+rvv10 | 500 | Sr20Ge8Cl8 | 31.259 | 14 | −114198.83819 | 7.6833 8.0409 | −0.274 | 0.0008 |
| Our DFT code | r2scan+rvv10 | 500 | Sr20Ge8Cl8 | 31.259 | 14 | −114198.82327 | 7.6992 8.0725 | −0.383 | 0.0014 |
| Our DFT code | r2scan+rvv10 | 500 | Sr20Ge8Cl8 | 31.259 | 14 | −114198.83029 | 7.6634 8.0679 | −0.364 | 0.0018 |
| Our DFT code | r2scan+rvv10 | 500 | Sr20Ge8Cl8 | 30.950 | 14 | −114198.74254 | 7.7500 8.1756 | 0.033 | 0.0009 |
| Our DFT code | r2scan+rvv10 | 500 | Sr20Ge8Cl8 | 30.962 | 14 | −114198.74425 | 7.7328 8.1764 | 0.007 | 0.0021 |
| Our DFT code | r2scan+rvv10 | 500 | Sr20Ge8Cl8 | 30.965 | 14 | −114198.74423 | 7.7289 8.1762 | 0.001 | 0.0004 |
| Our DFT code | r2scan+rvv10 | 500 | Sr20Ge8Cl8 | 30.984 | 14 | −114198.56824 | 7.6803 8.1892 | 0.188 | 0.0012 |
| Our DFT code | r2scan+rvv10 | 500 | Sr20Ge8Cl8 | 31.184 | 14 | −114198.59723 | 7.6699 8.1503 | −0.106 | 0.0003 |
| Our DFT code | r2scan+rvv10 | 500 | Sr20Ge8Cl8 | 31.165 | 14 | −114198.60412 | 7.6634 8.1497 | −0.004 | 0.0004 |
| Our DFT code | r2scan+rvv10 | 500 | Sr20Ge8Cl8 | 31.158 | 14 | −114198.60404 | 7.6658 8.1527 | 0.001 | 0.0018 |
| Our DFT code | r2scan+rvv10 | 500 | Sr20Ge8Cl8 | 31.160 | 14 | −114198.60409 | 7.6650 8.1517 | −0.000 | 0.0010 |
| Our DFT code | r2scan+rvv10 | 500 | Sr20Ge8Cl8 | 30.957 | 14 | −114198.81297 | 7.7616 8.1776 | −0.011 | 0.0003 |
| Our DFT code | r2scan+rvv10 | 500 | Sr20Ge8Cl8 | 30.952 | 14 | −114198.81314 | 7.7658 8.1783 | −0.000 | 0.0003 |
| Our DFT code | r2scan+rvv10 | 500 | Sr20Ge8Cl8 | 30.975 | 14 | −114198.65390 | 7.6020 8.1738 | 0.175 | 0.0011 |
| Our DFT code | r2scan+rvv10 | 500 | Sr20Ge8Cl8 | 31.140 | 14 | −114198.66917 | 7.5927 8.1294 | −0.020 | 0.0006 |
| Our DFT code | r2scan+rvv10 | 500 | Sr20Ge8Cl8 | 31.183 | 14 | −114198.67441 | 7.5631 8.0990 | −0.001 | 0.0014 |
| Our DFT code | r2scan+rvv10 | 500 | Sr20Ge8Cl8 | 30.958 | 14 | −114198.78178 | 7.7511 8.1777 | −0.005 | 0.0003 |
| Our DFT code | r2scan+rvv10 | 500 | Sr20Ge8Cl8 | 30.956 | 14 | −114198.78184 | 7.7533 8.1777 | −0.001 | 0.0009 |
| Our DFT code | r2scan+rvv10 | 500 | Sr20Ge8Cl8 | 30.973 | 14 | −114198.69473 | 7.6487 8.1717 | 0.095 | 0.0003 |
| Our DFT code | r2scan+rvv10 | 500 | Sr20Ge8Cl8 | 31.055 | 14 | −114198.70209 | 7.5789 8.1518 | 0.019 | 0.0005 |
| Our DFT code | r2scan+rvv10 | 500 | Sr20Ge8Cl8 | 31.104 | 14 | −114198.70383 | 7.5597 8.1260 | 0.003 | 0.0006 |
| Our DFT code | r2scan+rvv10 | 500 | Sr20Ge8Cl8 | 31.111 | 14 | −114198.70390 | 7.5567 8.1222 | −0.002 | 0.0018 |
| Our DFT code | r2scan+rvv10 | 500 | Sr20Ge8Cl8 | 31.108 | 14 | −114198.70388 | 7.5578 8.1236 | 0.000 | 0.0012 |
